# The study of a defect for S1: Ba2AuF7

Its self-consistent runs, the preliminary ones and those for corrections included. Energies and band edges depend on the cutoff and k-points, and different programs and functionals share no zero. A gap that is reported also takes in k-points off these meshes
| Program | Functional | Cutoff (eV) | Cell | Å³/atom | k-points | Energy (eV) | Band edges on its mesh (eV) | Pressure (GPa) | Largest force (eV/Å) |
| --- | --- | --- | --- | --- | --- | --- | --- | --- | --- |
| Our DFT code | r2scan+rvv10 | 500 | Ba4Au2F14 | 16.204 | 13 | −61521.89259 | 4.6826 6.9388 | −0.173 | 0.0650 |
| Our DFT code | r2scan+rvv10 | 500 | Ba4Au2F14 | 16.191 | 13 | −61521.89325 | 4.6965 6.9824 | 0.005 | 0.0027 |
| Our DFT code | r2scan+rvv10 | 500 | Ba4Au2F14 | 16.191 | 39 | −61521.89327 | 4.7005 6.9750 | 0.005 | 0.0027 |
| Our DFT code | r2scan (the frozen core as stored) | 500 | Ba4Au2F14 | 16.191 | 13 | −61541.60464 | 4.7114 6.9964 | 1.232 | 0.0192 |
| Our DFT code | r2scan (the frozen core as stored) | 500 | Ba4Au2F14 | 16.191 | 39 | −61541.60466 | 4.7155 6.9893 | 1.232 | 0.0193 |
| Our DFT code | r2scan (the frozen core as stored) | 500 | Ba4Au2F14 | 16.191 | 39 | −61541.60466 | 4.7155 6.9893 |  |  |
| Our DFT code | hse06 (the frozen core as stored) | 500 | Ba4Au2F14 | 16.191 | 13 | −61453.03859 | 3.6958 7.5376 |  |  |
| Our DFT code | r2scan (the frozen core as stored) | 500 | Ba4Au2F14 | 16.191 | 21 | −61541.60465 | 4.7155 6.9822 | 1.232 | 0.0193 |
| VASP | r2scan | 420 | Ba4Au2F14 | 16.191 | 21 | −310.48080 |  | −2.205 | 0.1765 |
| VASP | r2scan+rvv10 | 420 | Ba4Au2F14 | 16.191 | 21 | −305.55610 |  | −3.266 | 0.2018 |
| Our DFT code | r2scan | 500 | Ba4Au2F14 | 16.191 | 13 | −61541.60041 | 4.7116 6.9962 | 1.236 | 0.0158 |
| Our DFT code | r2scan | 500 | Ba4Au2F14 | 16.191 | 39 | −61541.60043 | 4.7156 6.9890 | 1.237 | 0.0158 |
| Our DFT code | r2scan | 500 | Ba4Au2F14 | 16.191 | 13 | −61541.60041 | 4.7116 6.9962 |  |  |
| Our DFT code | r2scan | 500 | Ba4Au2F14 | 16.191 | 18 | −61541.60038 | 4.7156 6.9890 |  |  |
| VASP | r2scan+rvv10 | 420 | Au1 | 17.537 | 104 | −50.38272 |  | −1.647 | 0.0000 |
| VASP | r2scan+rvv10 | 420 | Ba1 | 65.100 | 47 | −26.19049 |  | −0.203 | 0.0000 |
| VASP | r2scan+rvv10 | 420 | La4 | 37.294 | 48 | −118.18517 |  | −0.469 | 0.0000 |
| Our DFT code | r2scan+rvv10 (spin) | 500 | Ba1F2 | 19.762 | 16 | −7587.83441 | 2.6163 9.8850 | −0.807 | 0.0000 |
| Our DFT code | r2scan+rvv10 | 500 | Ba1F2 | 19.507 | 10 | −7587.83640 | 2.7554 10.0609 | 0.001 | 0.0000 |
| Our DFT code | r2scan+rvv10 | 500 | Ba1F2 | 19.507 | 35 | −7587.83636 | 2.7632 10.0609 | 0.001 | 0.0000 |
| Our DFT code | r2scan+rvv10 (spin) | 500 | Ba2Au4F16 | 16.713 | 6 | −77516.23576 | 2.9861 6.1001 | −1.846 | 0.0911 |
| Our DFT code | r2scan+rvv10 | 500 | Ba2Au4F16 | 15.635 | 6 | −77516.39240 | 3.7652 6.9000 | 0.016 | 0.0237 |
| Our DFT code | r2scan+rvv10 | 500 | Ba2Au4F16 | 15.635 | 20 | −77516.39235 | 3.7652 6.8925 | 0.017 | 0.0236 |
| Our DFT code | r2scan+rvv10 (spin) | 500 | Ba8La6F34 | 16.355 | 7 | −112904.32428 | 4.8509 11.3525 | −1.223 | 0.1124 |
| Our DFT code | r2scan+rvv10 | 500 | Ba8La6F34 | 16.072 | 6 | −112904.39690 | 5.0445 11.6020 | −0.001 | 0.0065 |
| Our DFT code | r2scan+rvv10 | 500 | Ba8La6F34 | 16.072 | 31 | −112904.39686 | 5.0437 11.6021 | 0.000 | 0.0065 |
